# Tests for magnetic moments: KRbTlP3O9

The nominal charges in KRbTlP3O9 are K +1, Rb +1, Tl +1, P +5 and O -2.

Our DFT code, spin-polarised r²SCAN, polymorph F2 (state F2-1), seeded moments: parallel (some lines and columns)
Crystal: 60 atoms, lattice volume = 928.886 Å³
Starting moments: Σ|m| = 60 μB on 60 of 60 sites
SCF iter   1: F=-94694.048739 eV  dr2=1.01e2  M=0.000 μB ∫|m|=5.951 μB
SCF iter   2: F=-94722.788373 eV  dr2=3.99e1  M=0.000 μB ∫|m|=4.125 μB
SCF iter  10: F=-94738.878699 eV  dr2=4.40e-5  M=0.000 μB ∫|m|=0.211 μB
SCF iter  18: F=-94738.879714 eV  dr2=4.99e-11  M=0.000 μB ∫|m|=0.000 μB
SCF converged after 18 iterations
Magnetization: 0.0000 μB (200.0000 up, 200.0000 down)
Absolute magnetization: 0.0001 μB (∫|ρ↑−ρ↓|, with the PAW one-centre terms)
E sigma→0 (E₀):  -94738.879714 eV

Our DFT code, spin-polarised r²SCAN, polymorph F2 (state F2-1), seeded moments: opposed 1 (some lines and columns)
Crystal: 60 atoms, lattice volume = 928.886 Å³
Starting moments: Σ|m| = 60 μB on 60 of 60 sites
SCF iter   1: F=-94693.347390 eV  dr2=9.94e1  M=0.000 μB ∫|m|=9.279 μB
SCF iter   2: F=-94722.035567 eV  dr2=3.95e1  M=0.000 μB ∫|m|=7.550 μB
SCF iter  10: F=-94738.876863 eV  dr2=5.96e-5  M=0.000 μB ∫|m|=0.325 μB
SCF iter  19: F=-94738.879714 eV  dr2=2.70e-11  M=0.000 μB ∫|m|=0.000 μB
SCF converged after 19 iterations
Magnetization: 0.0000 μB (200.0000 up, 200.0000 down)
Absolute magnetization: 0.0000 μB (∫|ρ↑−ρ↓|, with the PAW one-centre terms)
E sigma→0 (E₀):  -94738.879714 eV

Our DFT code, spin-polarised r²SCAN, polymorph F2 (state F2-1), seeded moments: opposed 2 (some lines and columns)
Crystal: 60 atoms, lattice volume = 928.886 Å³
Starting moments: Σ|m| = 60 μB on 60 of 60 sites
SCF iter   1: F=-94693.459003 eV  dr2=9.95e1  M=0.000 μB ∫|m|=8.642 μB
SCF iter   2: F=-94722.133080 eV  dr2=3.95e1  M=0.000 μB ∫|m|=6.977 μB
SCF iter  10: F=-94738.876738 eV  dr2=6.20e-5  M=0.000 μB ∫|m|=0.324 μB
SCF iter  19: F=-94738.879714 eV  dr2=2.94e-11  M=0.000 μB ∫|m|=0.000 μB
SCF converged after 19 iterations
Magnetization: 0.0000 μB (200.0000 up, 200.0000 down)
Absolute magnetization: 0.0000 μB (∫|ρ↑−ρ↓|, with the PAW one-centre terms)
E sigma→0 (E₀):  -94738.879714 eV

Our DFT code, spin-polarised r²SCAN, polymorph F3 (state F3-1), seeded moments: parallel (some lines and columns)
Crystal: 60 atoms, lattice volume = 1005.217 Å³
Starting moments: Σ|m| = 60 μB on 60 of 60 sites
SCF iter   1: F=-94689.184764 eV  dr2=1.10e2  M=0.000 μB ∫|m|=5.918 μB
SCF iter   2: F=-94721.742883 eV  dr2=4.22e1  M=0.000 μB ∫|m|=4.134 μB
SCF iter  10: F=-94738.804455 eV  dr2=1.08e-4  M=0.000 μB ∫|m|=0.214 μB
SCF iter  18: F=-94738.805511 eV  dr2=1.63e-10  M=0.000 μB ∫|m|=0.000 μB
SCF converged after 18 iterations
Magnetization: 0.0000 μB (200.0000 up, 200.0000 down)
Absolute magnetization: 0.0001 μB (∫|ρ↑−ρ↓|, with the PAW one-centre terms)
E sigma→0 (E₀):  -94738.805511 eV

Our DFT code, spin-polarised r²SCAN, polymorph F3 (state F3-1), seeded moments: opposed 1 (some lines and columns)
Crystal: 60 atoms, lattice volume = 1005.217 Å³
Starting moments: Σ|m| = 60 μB on 60 of 60 sites
SCF iter   1: F=-94688.468786 eV  dr2=1.09e2  M=0.000 μB ∫|m|=9.215 μB
SCF iter   2: F=-94721.003651 eV  dr2=4.18e1  M=0.000 μB ∫|m|=7.497 μB
SCF iter  10: F=-94738.802658 eV  dr2=8.68e-5  M=0.000 μB ∫|m|=0.324 μB
SCF iter  19: F=-94738.805511 eV  dr2=2.20e-11  M=0.000 μB ∫|m|=0.000 μB
SCF converged after 19 iterations
Magnetization: 0.0000 μB (200.0000 up, 200.0000 down)
Absolute magnetization: 0.0000 μB (∫|ρ↑−ρ↓|, with the PAW one-centre terms)
E sigma→0 (E₀):  -94738.805511 eV

Our DFT code, spin-polarised r²SCAN, polymorph F3 (state F3-1), seeded moments: opposed 2 (some lines and columns)
Crystal: 60 atoms, lattice volume = 1005.217 Å³
Starting moments: Σ|m| = 60 μB on 60 of 60 sites
SCF iter   1: F=-94688.400233 eV  dr2=1.09e2  M=0.000 μB ∫|m|=8.291 μB
SCF iter   2: F=-94721.104351 eV  dr2=4.19e1  M=0.000 μB ∫|m|=6.641 μB
SCF iter  10: F=-94738.802721 eV  dr2=8.64e-5  M=0.000 μB ∫|m|=0.311 μB
SCF iter  19: F=-94738.805511 eV  dr2=2.59e-11  M=0.000 μB ∫|m|=0.000 μB
SCF converged after 19 iterations
Magnetization: 0.0000 μB (200.0000 up, 200.0000 down)
Absolute magnetization: 0.0001 μB (∫|ρ↑−ρ↓|, with the PAW one-centre terms)
E sigma→0 (E₀):  -94738.805511 eV

Our DFT code, spin-polarised r²SCAN, polymorph S1390, seeded moments: parallel (some lines and columns)
Crystal: 30 atoms, lattice volume = 496.750 Å³
Starting moments: Σ|m| = 30 μB on 30 of 30 sites
SCF iter   1: F=-47345.412925 eV  dr2=5.34e1  M=0.000 μB ∫|m|=2.980 μB
SCF iter   2: F=-47360.971307 eV  dr2=2.08e1  M=0.000 μB ∫|m|=2.074 μB
SCF iter  10: F=-47369.337359 eV  dr2=4.82e-5  M=0.000 μB ∫|m|=0.107 μB
SCF iter  19: F=-47369.337887 eV  dr2=6.87e-12  M=0.000 μB ∫|m|=0.000 μB
SCF converged after 19 iterations
Magnetization: 0.0000 μB (100.0000 up, 100.0000 down)
Absolute magnetization: 0.0000 μB (∫|ρ↑−ρ↓|, with the PAW one-centre terms)
E sigma→0 (E₀):  -47369.337887 eV

Our DFT code, spin-polarised r²SCAN, polymorph S1390, seeded moments: opposed 1 (some lines and columns)
Crystal: 30 atoms, lattice volume = 496.750 Å³
Starting moments: Σ|m| = 30 μB on 30 of 30 sites
SCF iter   1: F=-47345.029922 eV  dr2=5.28e1  M=0.000 μB ∫|m|=4.838 μB
SCF iter   2: F=-47360.576647 eV  dr2=2.06e1  M=0.000 μB ∫|m|=3.946 μB
SCF iter  10: F=-47369.336593 eV  dr2=3.29e-5  M=0.000 μB ∫|m|=0.157 μB
SCF iter  19: F=-47369.337887 eV  dr2=1.15e-11  M=0.000 μB ∫|m|=0.000 μB
SCF converged after 19 iterations
Magnetization: 0.0000 μB (100.0000 up, 100.0000 down)
Absolute magnetization: 0.0000 μB (∫|ρ↑−ρ↓|, with the PAW one-centre terms)
E sigma→0 (E₀):  -47369.337887 eV

Our DFT code, spin-polarised r²SCAN, polymorph S1390, seeded moments: opposed 2 (some lines and columns)
Crystal: 30 atoms, lattice volume = 496.750 Å³
Starting moments: Σ|m| = 30 μB on 30 of 30 sites
SCF iter   1: F=-47344.996258 eV  dr2=5.30e1  M=0.000 μB ∫|m|=4.189 μB
SCF iter   2: F=-47360.665899 eV  dr2=2.06e1  M=0.000 μB ∫|m|=3.347 μB
SCF iter  10: F=-47369.336460 eV  dr2=3.72e-5  M=0.000 μB ∫|m|=0.158 μB
SCF iter  19: F=-47369.337887 eV  dr2=1.36e-11  M=0.000 μB ∫|m|=0.000 μB
SCF converged after 19 iterations
Magnetization: 0.0000 μB (100.0000 up, 100.0000 down)
Absolute magnetization: 0.0000 μB (∫|ρ↑−ρ↓|, with the PAW one-centre terms)
E sigma→0 (E₀):  -47369.337887 eV

Our DFT code, spin-polarised r²SCAN, polymorph S1487 (state S1488), seeded moments: parallel (some lines and columns)
Crystal: 30 atoms, lattice volume = 487.166 Å³
Starting moments: Σ|m| = 30 μB on 30 of 30 sites
SCF iter   1: F=-47343.746716 eV  dr2=5.60e1  M=0.000 μB ∫|m|=2.968 μB
SCF iter   2: F=-47360.433018 eV  dr2=2.15e1  M=0.000 μB ∫|m|=2.064 μB
SCF iter  10: F=-47369.258423 eV  dr2=5.06e-5  M=0.000 μB ∫|m|=0.107 μB
SCF iter  18: F=-47369.258952 eV  dr2=5.47e-11  M=0.000 μB ∫|m|=0.000 μB
SCF converged after 18 iterations
Magnetization: 0.0000 μB (100.0000 up, 100.0000 down)
Absolute magnetization: 0.0000 μB (∫|ρ↑−ρ↓|, with the PAW one-centre terms)
E sigma→0 (E₀):  -47369.258952 eV

Our DFT code, spin-polarised r²SCAN, polymorph S1487 (state S1488), seeded moments: opposed 1 (some lines and columns)
Crystal: 30 atoms, lattice volume = 487.166 Å³
Starting moments: Σ|m| = 30 μB on 30 of 30 sites
SCF iter   1: F=-47343.411375 eV  dr2=5.53e1  M=0.000 μB ∫|m|=4.906 μB
SCF iter   2: F=-47360.049272 eV  dr2=2.13e1  M=0.000 μB ∫|m|=4.008 μB
SCF iter  10: F=-47369.257557 eV  dr2=5.61e-5  M=0.000 μB ∫|m|=0.164 μB
SCF iter  19: F=-47369.258952 eV  dr2=1.58e-11  M=0.000 μB ∫|m|=0.000 μB
SCF converged after 19 iterations
Magnetization: 0.0000 μB (100.0000 up, 100.0000 down)
Absolute magnetization: 0.0000 μB (∫|ρ↑−ρ↓|, with the PAW one-centre terms)
E sigma→0 (E₀):  -47369.258952 eV

Our DFT code, spin-polarised r²SCAN, polymorph S1487 (state S1488), seeded moments: opposed 2 (some lines and columns)
Crystal: 30 atoms, lattice volume = 487.166 Å³
Starting moments: Σ|m| = 30 μB on 30 of 30 sites
SCF iter   1: F=-47343.453171 eV  dr2=5.54e1  M=0.000 μB ∫|m|=4.274 μB
SCF iter   2: F=-47360.094710 eV  dr2=2.14e1  M=0.000 μB ∫|m|=3.436 μB
SCF iter  10: F=-47369.257468 eV  dr2=4.94e-5  M=0.000 μB ∫|m|=0.161 μB
SCF iter  19: F=-47369.258952 eV  dr2=1.56e-11  M=0.000 μB ∫|m|=0.000 μB
SCF converged after 19 iterations
Magnetization: 0.0000 μB (100.0000 up, 100.0000 down)
Absolute magnetization: 0.0000 μB (∫|ρ↑−ρ↓|, with the PAW one-centre terms)
E sigma→0 (E₀):  -47369.258952 eV

Our DFT code, spin-polarised r²SCAN, polymorph S1490, seeded moments: parallel (some lines and columns)
Crystal: 60 atoms, lattice volume = 997.038 Å³
Starting moments: Σ|m| = 60 μB on 60 of 60 sites
SCF iter   1: F=-94693.985823 eV  dr2=1.02e2  M=0.000 μB ∫|m|=5.925 μB
SCF iter   2: F=-94723.194919 eV  dr2=3.94e1  M=0.000 μB ∫|m|=4.136 μB
SCF iter  10: F=-94738.620886 eV  dr2=6.96e-5  M=0.000 μB ∫|m|=0.212 μB
SCF iter  18: F=-94738.621915 eV  dr2=1.39e-10  M=0.000 μB ∫|m|=0.000 μB
SCF converged after 18 iterations
Magnetization: 0.0000 μB (200.0000 up, 200.0000 down)
Absolute magnetization: 0.0001 μB (∫|ρ↑−ρ↓|, with the PAW one-centre terms)
E sigma→0 (E₀):  -94738.621915 eV

Our DFT code, spin-polarised r²SCAN, polymorph S1490, seeded moments: opposed 1 (some lines and columns)
Crystal: 60 atoms, lattice volume = 997.038 Å³
Starting moments: Σ|m| = 60 μB on 60 of 60 sites
SCF iter   1: F=-94693.233758 eV  dr2=1.01e2  M=0.000 μB ∫|m|=9.333 μB
SCF iter   2: F=-94722.400254 eV  dr2=3.91e1  M=0.000 μB ∫|m|=7.595 μB
SCF iter  10: F=-94738.619242 eV  dr2=4.82e-5  M=0.000 μB ∫|m|=0.316 μB
SCF iter  19: F=-94738.621915 eV  dr2=2.08e-11  M=0.000 μB ∫|m|=0.000 μB
SCF converged after 19 iterations
Magnetization: 0.0000 μB (200.0000 up, 200.0000 down)
Absolute magnetization: 0.0000 μB (∫|ρ↑−ρ↓|, with the PAW one-centre terms)
E sigma→0 (E₀):  -94738.621915 eV

Our DFT code, spin-polarised r²SCAN, polymorph S1490, seeded moments: opposed 2 (some lines and columns)
Crystal: 60 atoms, lattice volume = 997.038 Å³
Starting moments: Σ|m| = 60 μB on 60 of 60 sites
SCF iter   1: F=-94693.255997 eV  dr2=1.01e2  M=0.000 μB ∫|m|=8.595 μB
SCF iter   2: F=-94722.481325 eV  dr2=3.92e1  M=0.000 μB ∫|m|=6.925 μB
SCF iter  10: F=-94738.619182 eV  dr2=4.58e-5  M=0.000 μB ∫|m|=0.311 μB
SCF iter  19: F=-94738.621915 eV  dr2=2.44e-11  M=0.000 μB ∫|m|=0.000 μB
SCF converged after 19 iterations
Magnetization: 0.0000 μB (200.0000 up, 200.0000 down)
Absolute magnetization: 0.0000 μB (∫|ρ↑−ρ↓|, with the PAW one-centre terms)
E sigma→0 (E₀):  -94738.621915 eV

Our DFT code, spin-polarised r²SCAN, polymorph S1491 (state S1489), seeded moments: parallel (some lines and columns)
Crystal: 60 atoms, lattice volume = 971.573 Å³
Starting moments: Σ|m| = 60 μB on 60 of 60 sites
SCF iter   1: F=-94692.685345 eV  dr2=1.03e2  M=0.000 μB ∫|m|=5.969 μB
SCF iter   2: F=-94722.306207 eV  dr2=4.06e1  M=0.000 μB ∫|m|=4.153 μB
SCF iter  10: F=-94738.603072 eV  dr2=6.28e-5  M=0.000 μB ∫|m|=0.216 μB
SCF iter  18: F=-94738.604140 eV  dr2=6.78e-11  M=0.000 μB ∫|m|=0.000 μB
SCF converged after 18 iterations
Magnetization: 0.0000 μB (200.0000 up, 200.0000 down)
Absolute magnetization: 0.0001 μB (∫|ρ↑−ρ↓|, with the PAW one-centre terms)
E sigma→0 (E₀):  -94738.604140 eV

Our DFT code, spin-polarised r²SCAN, polymorph S1491 (state S1489), seeded moments: opposed 1 (some lines and columns)
Crystal: 60 atoms, lattice volume = 971.573 Å³
Starting moments: Σ|m| = 60 μB on 60 of 60 sites
SCF iter   1: F=-94692.046507 eV  dr2=1.02e2  M=0.000 μB ∫|m|=9.278 μB
SCF iter   2: F=-94721.573900 eV  dr2=4.03e1  M=0.000 μB ∫|m|=7.565 μB
SCF iter  10: F=-94738.601207 eV  dr2=7.05e-5  M=0.000 μB ∫|m|=0.329 μB
SCF iter  19: F=-94738.604140 eV  dr2=2.30e-11  M=0.000 μB ∫|m|=0.000 μB
SCF converged after 19 iterations
Magnetization: 0.0000 μB (200.0000 up, 200.0000 down)
Absolute magnetization: 0.0000 μB (∫|ρ↑−ρ↓|, with the PAW one-centre terms)
E sigma→0 (E₀):  -94738.604140 eV

Our DFT code, spin-polarised r²SCAN, polymorph S1491 (state S1489), seeded moments: opposed 2 (some lines and columns)
Crystal: 60 atoms, lattice volume = 971.573 Å³
Starting moments: Σ|m| = 60 μB on 60 of 60 sites
SCF iter   1: F=-94692.134464 eV  dr2=1.02e2  M=0.000 μB ∫|m|=8.534 μB
SCF iter   2: F=-94721.680221 eV  dr2=4.03e1  M=0.000 μB ∫|m|=6.840 μB
SCF iter  10: F=-94738.601105 eV  dr2=6.65e-5  M=0.000 μB ∫|m|=0.325 μB
SCF iter  19: F=-94738.604140 eV  dr2=2.06e-11  M=0.000 μB ∫|m|=0.000 μB
SCF converged after 19 iterations
Magnetization: 0.0000 μB (200.0000 up, 200.0000 down)
Absolute magnetization: 0.0000 μB (∫|ρ↑−ρ↓|, with the PAW one-centre terms)
E sigma→0 (E₀):  -94738.604140 eV

Our DFT code, spin-polarised r²SCAN, polymorph S1493, seeded moments: parallel (some lines and columns)
Crystal: 60 atoms, lattice volume = 1000.508 Å³
Starting moments: Σ|m| = 60 μB on 60 of 60 sites
SCF iter   1: F=-94693.840240 eV  dr2=1.02e2  M=0.000 μB ∫|m|=5.904 μB
SCF iter   2: F=-94723.237058 eV  dr2=3.94e1  M=0.000 μB ∫|m|=4.125 μB
SCF iter  10: F=-94738.607961 eV  dr2=7.02e-5  M=0.000 μB ∫|m|=0.212 μB
SCF iter  18: F=-94738.608990 eV  dr2=1.50e-10  M=0.000 μB ∫|m|=0.000 μB
SCF converged after 18 iterations
Magnetization: 0.0000 μB (200.0000 up, 200.0000 down)
Absolute magnetization: 0.0001 μB (∫|ρ↑−ρ↓|, with the PAW one-centre terms)
E sigma→0 (E₀):  -94738.608990 eV

Our DFT code, spin-polarised r²SCAN, polymorph S1493, seeded moments: opposed 1 (some lines and columns)
Crystal: 60 atoms, lattice volume = 1000.508 Å³
Starting moments: Σ|m| = 60 μB on 60 of 60 sites
SCF iter   1: F=-94693.080855 eV  dr2=1.01e2  M=0.000 μB ∫|m|=9.408 μB
SCF iter   2: F=-94722.442741 eV  dr2=3.90e1  M=0.000 μB ∫|m|=7.659 μB
SCF iter  10: F=-94738.606319 eV  dr2=5.04e-5  M=0.000 μB ∫|m|=0.317 μB
SCF iter  19: F=-94738.608990 eV  dr2=1.97e-11  M=0.000 μB ∫|m|=0.000 μB
SCF converged after 19 iterations
Magnetization: 0.0000 μB (200.0000 up, 200.0000 down)
Absolute magnetization: 0.0000 μB (∫|ρ↑−ρ↓|, with the PAW one-centre terms)
E sigma→0 (E₀):  -94738.608990 eV

Our DFT code, spin-polarised r²SCAN, polymorph S1493, seeded moments: opposed 2 (some lines and columns)
Crystal: 60 atoms, lattice volume = 1000.508 Å³
Starting moments: Σ|m| = 60 μB on 60 of 60 sites
SCF iter   1: F=-94693.392082 eV  dr2=1.01e2  M=0.000 μB ∫|m|=8.711 μB
SCF iter   2: F=-94722.599995 eV  dr2=3.91e1  M=0.000 μB ∫|m|=7.034 μB
SCF iter  10: F=-94738.606044 eV  dr2=5.20e-5  M=0.000 μB ∫|m|=0.323 μB
SCF iter  19: F=-94738.608990 eV  dr2=1.89e-11  M=0.000 μB ∫|m|=0.000 μB
SCF converged after 19 iterations
Magnetization: 0.0000 μB (200.0000 up, 200.0000 down)
Absolute magnetization: 0.0000 μB (∫|ρ↑−ρ↓|, with the PAW one-centre terms)
E sigma→0 (E₀):  -94738.608990 eV

Our DFT code, spin-polarised r²SCAN, polymorph S1494, seeded moments: parallel (some lines and columns)
Crystal: 60 atoms, lattice volume = 1001.463 Å³
Starting moments: Σ|m| = 60 μB on 60 of 60 sites
SCF iter   1: F=-94693.848603 eV  dr2=1.02e2  M=0.000 μB ∫|m|=5.893 μB
SCF iter   2: F=-94723.301685 eV  dr2=3.93e1  M=0.000 μB ∫|m|=4.120 μB
SCF iter  10: F=-94738.607293 eV  dr2=6.77e-5  M=0.000 μB ∫|m|=0.211 μB
SCF iter  18: F=-94738.608312 eV  dr2=1.13e-10  M=0.000 μB ∫|m|=0.000 μB
SCF converged after 18 iterations
Magnetization: 0.0000 μB (200.0000 up, 200.0000 down)
Absolute magnetization: 0.0001 μB (∫|ρ↑−ρ↓|, with the PAW one-centre terms)
E sigma→0 (E₀):  -94738.608312 eV

Our DFT code, spin-polarised r²SCAN, polymorph S1494, seeded moments: opposed 1 (some lines and columns)
Crystal: 60 atoms, lattice volume = 1001.463 Å³
Starting moments: Σ|m| = 60 μB on 60 of 60 sites
SCF iter   1: F=-94693.075568 eV  dr2=1.01e2  M=0.000 μB ∫|m|=9.272 μB
SCF iter   2: F=-94722.494667 eV  dr2=3.90e1  M=0.000 μB ∫|m|=7.537 μB
SCF iter  10: F=-94738.605590 eV  dr2=5.67e-5  M=0.000 μB ∫|m|=0.319 μB
SCF iter  19: F=-94738.608312 eV  dr2=2.37e-11  M=0.000 μB ∫|m|=0.000 μB
SCF converged after 19 iterations
Magnetization: 0.0000 μB (200.0000 up, 200.0000 down)
Absolute magnetization: 0.0000 μB (∫|ρ↑−ρ↓|, with the PAW one-centre terms)
E sigma→0 (E₀):  -94738.608312 eV

Our DFT code, spin-polarised r²SCAN, polymorph S1494, seeded moments: opposed 2 (some lines and columns)
Crystal: 60 atoms, lattice volume = 1001.463 Å³
Starting moments: Σ|m| = 60 μB on 60 of 60 sites
SCF iter   1: F=-94693.270964 eV  dr2=1.01e2  M=0.000 μB ∫|m|=8.483 μB
SCF iter   2: F=-94722.663283 eV  dr2=3.90e1  M=0.000 μB ∫|m|=6.842 μB
SCF iter  10: F=-94738.605462 eV  dr2=5.08e-5  M=0.000 μB ∫|m|=0.319 μB
SCF iter  19: F=-94738.608312 eV  dr2=2.05e-11  M=0.000 μB ∫|m|=0.000 μB
SCF converged after 19 iterations
Magnetization: 0.0000 μB (200.0000 up, 200.0000 down)
Absolute magnetization: 0.0001 μB (∫|ρ↑−ρ↓|, with the PAW one-centre terms)
E sigma→0 (E₀):  -94738.608312 eV
